# A shear to the peak of the stress for F1-1: USb3Ir2

Its self-consistent runs, the preliminary ones and those for corrections included. Energies and band edges depend on the program, functional, cutoff and k-points
| Program | Functional | Cutoff (eV) | Cell | Å³/atom | k-points | Energy (eV) | Pressure (GPa) | Largest force (eV/Å) |
| --- | --- | --- | --- | --- | --- | --- | --- | --- |
| Our DFT code | r2scan+rvv10 (spin) | 500 | U4Ir8Sb12 | 21.881 | 10 | −229927.97178 | −0.532 | 0.1389 |
| Our DFT code | r2scan+rvv10 (spin) | 500 | U4Ir8Sb12 | 21.816 | 27 | −229927.97987 | −0.002 | 0.0006 |
| Our DFT code | r2scan+rvv10 (spin) | 500 | U4Ir8Sb12 | 21.816 | 64 | −229927.97418 | −0.012 | 0.0068 |
| Our DFT code | r2scan+rvv10 (spin) | 500 | U4Ir8Sb12 | 21.816 | 76 | −229927.95769 | 0.008 | 0.0022 |
| Our DFT code | r2scan+rvv10 (spin) | 500 | U4Ir8Sb12 | 22.034 | 76 | −229927.92305 | −1.298 | 0.0011 |
| Our DFT code | r2scan+rvv10 (spin) | 500 | U4Ir8Sb12 | 22.034 | 76 | −229927.92492 | −1.237 | 0.0009 |
| Our DFT code | r2scan+rvv10 (spin) | 500 | U4Ir8Sb12 | 22.034 | 76 | −229927.92161 | −1.310 | 0.0003 |
| Our DFT code | r2scan+rvv10 (spin) | 500 | U4Ir8Sb12 | 21.816 | 76 | −229927.94563 | 0.015 | 0.0015 |
| Our DFT code | r2scan+rvv10 (spin) | 500 | U4Ir8Sb12 | 21.816 | 76 | −229927.94230 | 0.019 | 0.0006 |
| Our DFT code | r2scan+rvv10 (spin) | 500 | U4Ir8Sb12 | 21.817 | 76 | −229927.95797 | −0.001 | 0.0016 |
| Our DFT code | r2scan+rvv10 (spin) | 500 | U4Ir8Sb12 | 21.821 | 76 | −229927.70581 | 0.108 | 0.0018 |
| Our DFT code | r2scan+rvv10 (spin) | 500 | U4Ir8Sb12 | 21.838 | 76 | −229927.70591 | −0.001 | 0.0009 |
| Our DFT code | r2scan+rvv10 (spin) | 500 | U4Ir8Sb12 | 21.867 | 76 | −229926.91997 | 0.194 | 0.0028 |
| Our DFT code | r2scan+rvv10 (spin) | 500 | U4Ir8Sb12 | 21.899 | 76 | −229926.91909 | 0.001 | 0.0052 |
| Our DFT code | r2scan+rvv10 (spin) | 500 | U4Ir8Sb12 | 21.960 | 76 | −229925.68464 | 0.196 | 0.0099 |
| Our DFT code | r2scan+rvv10 (spin) | 500 | U4Ir8Sb12 | 21.993 | 76 | −229925.68257 | 0.016 | 0.0037 |
| Our DFT code | r2scan+rvv10 (spin) | 500 | U4Ir8Sb12 | 22.085 | 76 | −229924.13212 | 0.205 | 0.0071 |
| Our DFT code | r2scan+rvv10 (spin) | 500 | U4Ir8Sb12 | 22.121 | 76 | −229924.13465 | 0.022 | 0.0088 |
| Our DFT code | r2scan+rvv10 (spin) | 500 | U4Ir8Sb12 | 22.131 | 76 | −229924.13599 | −0.003 | 0.0066 |
| Our DFT code | r2scan+rvv10 (spin) | 500 | U4Ir8Sb12 | 22.270 | 76 | −229922.89334 | 1.264 | 0.0051 |
| Our DFT code | r2scan+rvv10 (spin) | 500 | U4Ir8Sb12 | 22.394 | 76 | −229923.26010 | 1.161 | 0.0032 |
| Our DFT code | r2scan+rvv10 (spin) | 500 | U4Ir8Sb12 | 22.545 | 76 | −229923.57201 | 1.000 | 0.0070 |
| Our DFT code | r2scan+rvv10 (spin) | 500 | U4Ir8Sb12 | 22.779 | 76 | −229923.69833 | 0.084 | 0.0038 |
| Our DFT code | r2scan+rvv10 (spin) | 500 | U4Ir8Sb12 | 22.807 | 76 | −229923.71453 | −0.093 | 0.0060 |
| Our DFT code | r2scan+rvv10 (spin) | 500 | U4Ir8Sb12 | 22.797 | 76 | −229923.71824 | −0.057 | 0.0071 |
| Our DFT code | r2scan+rvv10 (spin) | 500 | U4Ir8Sb12 | 22.786 | 76 | −229923.71837 | −0.022 | 0.0062 |
| Our DFT code | r2scan+rvv10 (spin) | 500 | U4Ir8Sb12 | 22.762 | 76 | −229923.71743 | 0.048 | 0.0112 |
| Our DFT code | r2scan+rvv10 (spin) | 500 | U4Ir8Sb12 | 22.774 | 76 | −229923.71797 | −0.009 | 0.0048 |
| Our DFT code | r2scan+rvv10 (spin) | 500 | U4Ir8Sb12 | 22.773 | 76 | −229923.71788 | 0.006 | 0.0011 |
| Our DFT code | r2scan+rvv10 (spin) | 500 | U4Ir8Sb12 | 22.062 | 76 | −229924.93185 | −0.036 | 0.0070 |
| Our DFT code | r2scan+rvv10 (spin) | 500 | U4Ir8Sb12 | 22.056 | 76 | −229924.93258 | −0.001 | 0.0033 |
| Our DFT code | r2scan+rvv10 (spin) | 500 | U4Ir8Sb12 | 22.200 | 76 | −229923.43112 | 0.628 | 0.0047 |
| Our DFT code | r2scan+rvv10 (spin) | 500 | U4Ir8Sb12 | 22.324 | 76 | −229923.47644 | 0.068 | 0.0129 |
| Our DFT code | r2scan+rvv10 (spin) | 500 | U4Ir8Sb12 | 22.356 | 76 | −229923.48734 | 0.067 | 0.0091 |
| Our DFT code | r2scan+rvv10 (spin) | 500 | U4Ir8Sb12 | 22.470 | 76 | −229923.66965 | 0.532 | 0.0064 |
| Our DFT code | r2scan+rvv10 (spin) | 500 | U4Ir8Sb12 | 22.621 | 76 | −229923.82187 | 0.609 | 0.0061 |
| Our DFT code | r2scan+rvv10 (spin) | 500 | U4Ir8Sb12 | 22.791 | 76 | −229923.83786 | −0.032 | 0.0031 |
| Our DFT code | r2scan+rvv10 (spin) | 500 | U4Ir8Sb12 | 22.781 | 76 | −229923.84759 | −0.072 | 0.0091 |
| Our DFT code | r2scan+rvv10 (spin) | 500 | U4Ir8Sb12 | 22.776 | 76 | −229923.85115 | −0.075 | 0.0090 |
| Our DFT code | r2scan+rvv10 (spin) | 500 | U4Ir8Sb12 | 22.760 | 76 | −229923.85206 | −0.012 | 0.0074 |
| Our DFT code | r2scan+rvv10 (spin) | 500 | U4Ir8Sb12 | 22.094 | 76 | −229924.53615 | −0.022 | 0.0099 |
| Our DFT code | r2scan+rvv10 (spin) | 500 | U4Ir8Sb12 | 22.169 | 76 | −229923.79063 | 0.521 | 0.0014 |
| Our DFT code | r2scan+rvv10 (spin) | 500 | U4Ir8Sb12 | 22.275 | 76 | −229923.82057 | −0.050 | 0.0040 |
| Our DFT code | r2scan+rvv10 (spin) | 500 | U4Ir8Sb12 | 22.265 | 76 | −229923.82365 | −0.003 | 0.0075 |
